# Tests for magnetic moments: PoGeO3

The nominal charges in PoGeO3 are Po +2, Ge +4 and O -2.

Our DFT code, spin-polarised r²SCAN, polymorph S2, seeded moments: parallel (some lines and columns)
Crystal: 30 atoms, lattice volume = 512.813 Å³
Starting moments: Σ|m| = 30 μB on 30 of 30 sites
SCF iter   1: F=-137465.681475 eV  dr2=1.83e1  M=0.675 μB ∫|m|=4.427 μB
SCF iter   2: F=-137469.953928 eV  dr2=7.63e0  M=0.667 μB ∫|m|=3.371 μB
SCF iter   9: F=-137472.133905 eV  dr2=6.93e-5  M=0.667 μB ∫|m|=0.961 μB
SCF iter  17: F=-137472.138606 eV  dr2=7.60e-10  M=0.667 μB ∫|m|=0.724 μB
SCF converged after 17 iterations
Magnetization: 0.6666 μB (168.3333 up, 167.6667 down)
Absolute magnetization: 0.7323 μB (∫|ρ↑−ρ↓|, with the PAW one-centre terms)
E sigma→0 (E₀):  -137472.138211 eV

Our DFT code, spin-polarised r²SCAN, polymorph S2, seeded moments: opposed 1 (some lines and columns)
Crystal: 30 atoms, lattice volume = 512.813 Å³
Starting moments: Σ|m| = 30 μB on 30 of 30 sites
SCF iter   1: F=-137465.186543 eV  dr2=1.80e1  M=0.626 μB ∫|m|=5.735 μB
SCF iter   2: F=-137469.553958 eV  dr2=7.64e0  M=0.655 μB ∫|m|=4.687 μB
SCF iter  10: F=-137472.128818 eV  dr2=3.70e-4  M=0.667 μB ∫|m|=0.940 μB
SCF iter  19: F=-137472.138606 eV  dr2=3.13e-9  M=0.667 μB ∫|m|=0.724 μB
SCF converged after 19 iterations
Magnetization: 0.6666 μB (168.3333 up, 167.6667 down)
Absolute magnetization: 0.7323 μB (∫|ρ↑−ρ↓|, with the PAW one-centre terms)
E sigma→0 (E₀):  -137472.138211 eV

Our DFT code, spin-polarised r²SCAN, polymorph S2, seeded moments: opposed 2 (some lines and columns)
Crystal: 30 atoms, lattice volume = 512.813 Å³
Starting moments: Σ|m| = 30 μB on 30 of 30 sites
SCF iter   1: F=-137465.219063 eV  dr2=1.81e1  M=0.667 μB ∫|m|=5.571 μB
SCF iter   2: F=-137469.611837 eV  dr2=7.64e0  M=0.667 μB ∫|m|=4.486 μB
SCF iter  10: F=-137472.129399 eV  dr2=2.36e-4  M=0.667 μB ∫|m|=0.933 μB
SCF iter  19: F=-137472.138606 eV  dr2=3.37e-9  M=0.667 μB ∫|m|=0.724 μB
SCF converged after 19 iterations
Magnetization: 0.6666 μB (168.3333 up, 167.6667 down)
Absolute magnetization: 0.7323 μB (∫|ρ↑−ρ↓|, with the PAW one-centre terms)
E sigma→0 (E₀):  -137472.138211 eV

Fixed total moments in r²SCAN, polymorph S2. The parallel start kept small moments, so its end isn't the state with M = 0
M (μB a cell)  E (eV)         above that end (meV a cell)
0.75           -137472.10762  30.59
1.5            -137471.80581  332.40
3.0            -137470.7042   1434.01
6.0            -137466.67696  5461.25
12.0           -137455.07892  17059.29

Our DFT code, spin-polarised r²SCAN, polymorph S11, seeded moments: parallel (some lines and columns)
Crystal: 60 atoms, lattice volume = 1068.563 Å³
Starting moments: Σ|m| = 60 μB on 60 of 60 sites
SCF iter   1: F=-274931.245100 eV  dr2=3.86e1  M=1.188 μB ∫|m|=8.879 μB
SCF iter   2: F=-274938.843615 eV  dr2=1.94e1  M=0.563 μB ∫|m|=6.388 μB
SCF iter  10: F=-274944.891050 eV  dr2=5.86e-4  M=-0.000 μB ∫|m|=0.265 μB
SCF iter  19: F=-274944.892604 eV  dr2=2.78e-10  M=0.000 μB ∫|m|=0.000 μB
SCF converged after 19 iterations
Magnetization: 0.0000 μB (336.0000 up, 336.0000 down)
Absolute magnetization: 0.0003 μB (∫|ρ↑−ρ↓|, with the PAW one-centre terms)
E sigma→0 (E₀):  -274944.892604 eV

Our DFT code, spin-polarised r²SCAN, polymorph S11, seeded moments: opposed 1 (some lines and columns)
Crystal: 60 atoms, lattice volume = 1068.563 Å³
Starting moments: Σ|m| = 60 μB on 60 of 60 sites
SCF iter   1: F=-274930.883799 eV  dr2=3.78e1  M=-0.009 μB ∫|m|=10.181 μB
SCF iter   2: F=-274939.536124 eV  dr2=1.62e1  M=-0.000 μB ∫|m|=8.137 μB
SCF iter  12: F=-274944.892485 eV  dr2=1.35e-6  M=-0.000 μB ∫|m|=0.064 μB
SCF iter  23: F=-274944.892604 eV  dr2=1.77e-11  M=0.000 μB ∫|m|=0.000 μB
SCF converged after 23 iterations
Magnetization: 0.0000 μB (336.0000 up, 336.0000 down)
Absolute magnetization: 0.0003 μB (∫|ρ↑−ρ↓|, with the PAW one-centre terms)
E sigma→0 (E₀):  -274944.892604 eV

Our DFT code, spin-polarised r²SCAN, polymorph S11, seeded moments: opposed 2 (some lines and columns)
Crystal: 60 atoms, lattice volume = 1068.563 Å³
Starting moments: Σ|m| = 60 μB on 60 of 60 sites
SCF iter   1: F=-274930.902329 eV  dr2=3.79e1  M=-0.017 μB ∫|m|=10.022 μB
SCF iter   2: F=-274939.633781 eV  dr2=1.62e1  M=0.000 μB ∫|m|=7.886 μB
SCF iter  12: F=-274944.892497 eV  dr2=1.37e-6  M=0.000 μB ∫|m|=0.055 μB
SCF iter  22: F=-274944.892604 eV  dr2=1.65e-11  M=0.000 μB ∫|m|=0.000 μB
SCF converged after 22 iterations
Magnetization: 0.0000 μB (336.0000 up, 336.0000 down)
Absolute magnetization: 0.0002 μB (∫|ρ↑−ρ↓|, with the PAW one-centre terms)
E sigma→0 (E₀):  -274944.892604 eV

Our DFT code, spin-polarised r²SCAN, polymorph S3, seeded moments: opposed 1 (some lines and columns)
Crystal: 60 atoms, lattice volume = 1027.385 Å³
Starting moments: Σ|m| = 60 μB on 60 of 60 sites
SCF iter   1: F=-274929.815596 eV  dr2=3.64e1  M=-0.062 μB ∫|m|=10.773 μB
SCF iter   2: F=-274938.456336 eV  dr2=1.57e1  M=-0.142 μB ∫|m|=8.726 μB
SCF iter  11: F=-274943.910922 eV  dr2=3.05e-2  M=-0.033 μB ∫|m|=1.672 μB
SCF iter  21: F=-274943.948795 eV  dr2=5.43e-8  M=-0.023 μB ∫|m|=1.339 μB
SCF converged after 21 iterations
Magnetization: -0.0233 μB (335.9883 up, 336.0117 down)
Absolute magnetization: 1.3580 μB (∫|ρ↑−ρ↓|, with the PAW one-centre terms)
E sigma→0 (E₀):  -274943.947655 eV

Our DFT code, spin-polarised r²SCAN, polymorph S3, seeded moments: opposed 2 (some lines and columns)
Crystal: 60 atoms, lattice volume = 1027.385 Å³
Starting moments: Σ|m| = 60 μB on 60 of 60 sites
SCF iter   1: F=-274929.857570 eV  dr2=3.64e1  M=0.136 μB ∫|m|=10.600 μB
SCF iter   2: F=-274937.526985 eV  dr2=1.84e1  M=0.102 μB ∫|m|=8.624 μB
SCF iter  10: F=-274943.941234 eV  dr2=5.71e-4  M=0.024 μB ∫|m|=1.782 μB
SCF iter  18: F=-274943.948795 eV  dr2=4.46e-8  M=0.023 μB ∫|m|=1.339 μB
SCF converged after 18 iterations
Magnetization: 0.0233 μB (336.0117 up, 335.9883 down)
Absolute magnetization: 1.3578 μB (∫|ρ↑−ρ↓|, with the PAW one-centre terms)
E sigma→0 (E₀):  -274943.947656 eV

Fixed total moments in r²SCAN, polymorph S3. The parallel start kept small moments, so its end isn't the state with M = 0
M (μB a cell)  E (eV)         above that end (meV a cell)
1.5            -274943.88939  64.37
3.0            -274943.24643  707.33
6.0            -274941.08292  2870.84
12.0           -274933.02789  10925.87
24.0           -274909.56673  34387.03

Fixed total moments in r²SCAN, polymorph S4. The parallel start kept small moments, so its end isn't the state with M = 0
M (μB a cell)  E (eV)         above that end (meV a cell)
0.75           -137472.03242  31.57
1.5            -137471.75012  313.87
3.0            -137470.55946  1504.53
6.0            -137466.3055   5758.49
12.0           -137455.11551  16948.48

Our DFT code, spin-polarised r²SCAN, polymorph S5, seeded moments: parallel (some lines and columns)
Crystal: 20 atoms, lattice volume = 354.923 Å³
Starting moments: Σ|m| = 20 μB on 20 of 20 sites
SCF iter   1: F=-91643.852949 eV  dr2=1.29e1  M=0.482 μB ∫|m|=3.016 μB
SCF iter   2: F=-91646.399109 eV  dr2=6.45e0  M=0.309 μB ∫|m|=2.185 μB
SCF iter  10: F=-91648.441697 eV  dr2=1.91e-4  M=-0.000 μB ∫|m|=0.090 μB
SCF iter  19: F=-91648.442209 eV  dr2=5.26e-11  M=0.000 μB ∫|m|=0.000 μB
SCF converged after 19 iterations
Magnetization: 0.0000 μB (112.0000 up, 112.0000 down)
Absolute magnetization: 0.0000 μB (∫|ρ↑−ρ↓|, with the PAW one-centre terms)
E sigma→0 (E₀):  -91648.442209 eV

Our DFT code, spin-polarised r²SCAN, polymorph S5, seeded moments: opposed 1 (some lines and columns)
Crystal: 20 atoms, lattice volume = 354.923 Å³
Starting moments: Σ|m| = 20 μB on 20 of 20 sites
SCF iter   1: F=-91643.723972 eV  dr2=1.27e1  M=-0.003 μB ∫|m|=3.555 μB
SCF iter   2: F=-91646.651748 eV  dr2=5.39e0  M=-0.000 μB ∫|m|=2.850 μB
SCF iter  12: F=-91648.442126 eV  dr2=4.27e-7  M=-0.000 μB ∫|m|=0.034 μB
SCF iter  23: F=-91648.442209 eV  dr2=8.44e-12  M=-0.000 μB ∫|m|=0.000 μB
SCF converged after 23 iterations
Magnetization: -0.0000 μB (112.0000 up, 112.0000 down)
Absolute magnetization: 0.0001 μB (∫|ρ↑−ρ↓|, with the PAW one-centre terms)
E sigma→0 (E₀):  -91648.442209 eV

Our DFT code, spin-polarised r²SCAN, polymorph S5, seeded moments: opposed 2 (some lines and columns)
Crystal: 20 atoms, lattice volume = 354.923 Å³
Starting moments: Σ|m| = 20 μB on 20 of 20 sites
SCF iter   1: F=-91643.750646 eV  dr2=1.27e1  M=0.001 μB ∫|m|=3.347 μB
SCF iter   2: F=-91646.672368 eV  dr2=5.39e0  M=0.000 μB ∫|m|=2.679 μB
SCF iter  13: F=-91648.442145 eV  dr2=2.29e-7  M=0.000 μB ∫|m|=0.030 μB
SCF iter  24: F=-91648.442209 eV  dr2=6.68e-12  M=0.000 μB ∫|m|=0.000 μB
SCF converged after 24 iterations
Magnetization: 0.0000 μB (112.0000 up, 112.0000 down)
Absolute magnetization: 0.0001 μB (∫|ρ↑−ρ↓|, with the PAW one-centre terms)
E sigma→0 (E₀):  -91648.442209 eV

Our DFT code, spin-polarised r²SCAN, polymorph S8, seeded moments: parallel (some lines and columns)
Crystal: 60 atoms, lattice volume = 1099.651 Å³
Starting moments: Σ|m| = 60 μB on 60 of 60 sites
SCF iter   1: F=-274930.601623 eV  dr2=3.97e1  M=1.266 μB ∫|m|=9.052 μB
SCF iter   2: F=-274937.694865 eV  dr2=2.23e1  M=0.736 μB ∫|m|=6.674 μB
SCF iter  12: F=-274945.126234 eV  dr2=3.33e-2  M=0.614 μB ∫|m|=1.145 μB
SCF iter  23: F=-274945.168062 eV  dr2=2.69e-8  M=0.665 μB ∫|m|=0.805 μB
SCF converged after 23 iterations
Magnetization: 0.6652 μB (336.3326 up, 335.6674 down)
Absolute magnetization: 0.8158 μB (∫|ρ↑−ρ↓|, with the PAW one-centre terms)
E sigma→0 (E₀):  -274945.165126 eV

Fixed total moments in r²SCAN, polymorph S8. The parallel start kept small moments, so its end isn't the state with M = 0
M (μB a cell)  E (eV)         above that end (meV a cell)
1.5            -274945.02864  136.49
3.0            -274944.07841  1086.71
6.0            -274941.24891  3916.21
12.0           -274933.31368  11851.44
24.0           -274909.7949   35370.23

Our DFT code, spin-polarised r²SCAN, polymorph S9, seeded moments: parallel (some lines and columns)
Crystal: 60 atoms, lattice volume = 1015.432 Å³
Starting moments: Σ|m| = 60 μB on 60 of 60 sites
SCF iter   1: F=-274931.085974 eV  dr2=3.64e1  M=1.289 μB ∫|m|=9.057 μB
SCF iter   2: F=-274939.669899 eV  dr2=1.52e1  M=1.066 μB ∫|m|=6.715 μB
SCF iter  11: F=-274944.070211 eV  dr2=3.62e-4  M=1.185 μB ∫|m|=1.408 μB
SCF iter  20: F=-274944.071416 eV  dr2=1.90e-8  M=1.255 μB ∫|m|=1.404 μB
SCF converged after 20 iterations
Magnetization: 1.2554 μB (336.6277 up, 335.3723 down)
Absolute magnetization: 1.4243 μB (∫|ρ↑−ρ↓|, with the PAW one-centre terms)
E sigma→0 (E₀):  -274944.067920 eV

Our DFT code, spin-polarised r²SCAN, polymorph S9, seeded moments: opposed 2 (some lines and columns)
Crystal: 60 atoms, lattice volume = 1015.432 Å³
Starting moments: Σ|m| = 60 μB on 60 of 60 sites
SCF iter   1: F=-274929.783214 eV  dr2=3.66e1  M=0.005 μB ∫|m|=9.980 μB
SCF iter   2: F=-274937.998422 eV  dr2=1.63e1  M=0.013 μB ∫|m|=7.850 μB
SCF iter  14: F=-274944.081817 eV  dr2=5.25e-5  M=0.000 μB ∫|m|=0.044 μB
SCF iter  26: F=-274944.081863 eV  dr2=1.76e-11  M=0.000 μB ∫|m|=0.000 μB
SCF converged after 26 iterations
Magnetization: 0.0000 μB (336.0000 up, 336.0000 down)
Absolute magnetization: 0.0002 μB (∫|ρ↑−ρ↓|, with the PAW one-centre terms)
E sigma→0 (E₀):  -274944.081539 eV

Fixed total moments in r²SCAN, polymorph S9. The parallel start kept small moments, so its end isn't the state with M = 0
M (μB a cell)  E (eV)         above that end (meV a cell)
1.5            -274944.01351  54.41
3.0            -274943.46321  604.71
6.0            -274940.89747  3170.45
12.0           -274932.57495  11492.97
24.0           -274910.08794  33979.98
